# A search for the first reaction for S2: LiAgH2O2

Its self-consistent runs, the preliminary ones and those for corrections included. Energies and band edges depend on the cutoff and k-points, and different programs and functionals share no zero
| Program | Functional | Cutoff (eV) | Cell | Å³/atom | k-points | Energy (eV) | Pressure (GPa) | Largest force (eV/Å) |
| --- | --- | --- | --- | --- | --- | --- | --- | --- |
| VASP | r2scan+rvv10 (spin) | 500 | Li2Ag6O4 | 13.992 | 11 | −151.79328 |  | 0.0220 |
| VASP | r2scan+rvv10 | 600 | Li2Ag6O4 | 13.741 | 8 | −151.91160 | 0.011 | 0.0029 |
| VASP | r2scan+rvv10 | 600 | Li2Ag6O4 | 13.741 | 30 | −151.91803 | −0.117 | 0.0123 |
| VASP | r2scan+rvv10 (spin) | 500 | Li2H6O4 | 7.733 | 30 | −68.22255 |  | 0.1504 |
| VASP | r2scan+rvv10 | 600 | Li2H6O4 | 7.329 | 22 | −68.28699 | 0.141 | 0.0327 |
| VASP | r2scan+rvv10 | 600 | Li2H6O4 | 7.329 | 132 | −68.28717 | −0.050 | 0.0341 |
| VASP | r2scan+rvv10 (spin) | 500 | Ag6O2 | 15.246 | 13 | −125.16731 |  | 0.0691 |
| VASP | r2scan+rvv10 | 600 | Ag6O2 | 14.980 | 14 | −125.28953 | 0.043 | 0.0088 |
| VASP | r2scan+rvv10 (spin) | 500 | Ag6O2 | 14.980 | 37 | −125.18265 |  | 0.0226 |
| VASP | r2scan+rvv10 | 500 | Ag6O2 | 14.980 | 37 | −125.18265 |  | 0.0228 |
| VASP | r2scan+rvv10 | 600 | Ag6O2 | 14.980 | 65 | −125.28565 | 0.066 | 0.0145 |
| VASP | r2scan+rvv10 (spin) | 500 | Li1Al1O2 | 7.961 | 28 | −34.36705 |  | 0.0672 |
| VASP | r2scan+rvv10 | 600 | Li1Al1O2 | 7.921 | 16 | −34.37169 | 0.074 | 0.0073 |
| VASP | r2scan+rvv10 | 600 | Li1Al1O2 | 7.921 | 88 | −34.37226 | 0.076 | 0.0078 |
| VASP | r2scan+rvv10 (spin) | 500 | Li2H2O2 | 8.677 | 24 | −36.40475 |  | 0.0929 |
| VASP | r2scan+rvv10 | 600 | Li2H2O2 | 8.540 | 18 | −36.43563 | 0.026 | 0.0315 |
| VASP | r2scan+rvv10 | 600 | Li2H2O2 | 8.540 | 75 | −36.43565 | −0.125 | 0.0320 |
